# Ordering by a cluster expansion and Monte Carlo: Ti6Sn2PbBr36

DFT here is VASP in r²SCAN+rVV10.

## The cells

The lattice of Ti6Sn2PbBr36 (F1), in its primitive cell (Å, degrees and fractional coordinates), with the shared sites' fillings Ti 0.667, Sn 0.222, Pb 0.111
I222; a 5.569, b 10.332, c 10.332, α 73.2, β 74.4, γ 105.6
Ti/Sn/Pb 0.000 0.333 0.333
Br 0.889 0.378 0.122
Br 0.111 0.122 0.378
Br 0.868 0.042 0.794
Br 0.633 0.622 0.878
Ti/Sn/Pb 0.000 0.667 0.667
Br 0.873 0.708 0.462
Br 0.373 0.538 0.292
Br 0.132 0.794 0.042
Ti/Sn/Pb 0.500 0.000 0.000
Br 0.381 0.206 0.958
Br 0.619 0.958 0.206
Br 0.367 0.878 0.622
Br 0.627 0.292 0.538
Br 0.127 0.462 0.708

The last line of VASP's OSZICAR on the fine mesh, in eV for the primitive cell
F1-1, 45 atoms: 1 F= -.71408083E+03 E0= -.71408083E+03  d E =-.500692E-18
O2, 45 atoms: 1 F= -.71407934E+03 E0= -.71407934E+03  d E =-.109215E-39
O3, 45 atoms: 1 F= -.71407930E+03 E0= -.71407930E+03  d E =-.217249E-22
O4, 45 atoms: 1 F= -.71407791E+03 E0= -.71407791E+03  d E =-.912974E-35
O5, 45 atoms: 1 F= -.71407772E+03 E0= -.71407772E+03  d E =-.980039E-39
O6, 45 atoms: 1 F= -.71407709E+03 E0= -.71407709E+03  d E =-.176737E-18
O7, 45 atoms: 1 F= -.71407497E+03 E0= -.71407497E+03  d E =-.345833E-42
O8, 45 atoms: 1 F= -.71407434E+03 E0= -.71407434E+03  d E =-.456224E-50
O9, 45 atoms: 1 F= -.71407243E+03 E0= -.71407243E+03  d E =-.665359E-44
O10, 45 atoms: 1 F= -.71406968E+03 E0= -.71406968E+03  d E =-.607379E-44
O11, 45 atoms: 1 F= -.71406910E+03 E0= -.71406910E+03  d E =-.200372E-47
F1-10, 45 atoms: 1 F= -.71406901E+03 E0= -.71406901E+03  d E =-.703869E-34
O13, 45 atoms: 1 F= -.71406879E+03 E0= -.71406879E+03  d E =-.298316E-21
O14, 45 atoms: 1 F= -.71406731E+03 E0= -.71406731E+03  d E =-.713409E-36
O15, 45 atoms: 1 F= -.71406647E+03 E0= -.71406647E+03  d E =-.146102E-33
F1-SQS, 45 atoms: 1 F= -.71406434E+03 E0= -.71406434E+03  d E =-.165118E-23
O17, 45 atoms: 1 F= -.71406338E+03 E0= -.71406338E+03  d E =-.460477E-40
O18, 45 atoms: 1 F= -.71406337E+03 E0= -.71406337E+03  d E =-.107801E-24
F1-18, 45 atoms: 1 F= -.71406050E+03 E0= -.71406050E+03  d E =-.202865E-24
F1-24, 45 atoms: 1 F= -.71404967E+03 E0= -.71404967E+03  d E =-.339631E-29

Orderings in DFT, in meV per atom from the lowest. Those without an earlier name are named O with their rank
| Ordering | Atoms | Space group | Volume (Å³/atom) | Gap in r²SCAN+rVV10 (eV) | DFT | Predicted with it left out |
| --- | --- | --- | --- | --- | --- | --- |
| F1-1 | 45 | I222 | 34.52 | 1.958 | 0.00 | −0.02 |
| O2 | 45 | P1 | 34.46 | 1.944 | 0.03 | 0.05 |
| O3 | 45 | P1 | 34.50 | 1.952 | 0.03 | 0.03 |
| O4 | 45 | P1 | 34.47 | 1.944 | 0.06 | 0.06 |
| O5 | 45 | C2 | 34.52 | 1.939 | 0.07 | 0.04 |
| O6 | 45 | P1 | 34.53 | 1.911 | 0.08 | 0.12 |
| O7 | 45 | P1 | 34.64 | 1.937 | 0.13 | 0.17 |
| O8 | 45 | P1 | 34.59 | 1.919 | 0.14 | 0.17 |
| O9 | 45 | P1 | 34.51 | 1.916 | 0.19 | 0.21 |
| O10 | 45 | P1 | 34.57 | 1.945 | 0.25 | 0.25 |
| O11 | 45 | P1 | 34.59 | 1.917 | 0.26 | 0.24 |
| F1-10 | 45 | P1 | 34.56 | 1.951 | 0.26 | 0.24 |
| O13 | 45 | P1 | 34.59 | 1.911 | 0.27 | 0.29 |
| O14 | 45 | P1 | 34.51 | 1.934 | 0.30 | 0.34 |
| O15 | 45 | P1 | 34.50 | 1.946 | 0.32 | 0.32 |
| F1-SQS | 45 | P1 | 34.60 | 1.939 | 0.37 | 0.39 |
| O17 | 45 | P1 | 34.51 | 1.931 | 0.39 | 0.32 |
| O18 | 45 | P1 | 34.50 | 1.929 | 0.39 | 0.31 |
| F1-18 | 45 | P1 | 34.53 | 1.927 | 0.45 | 0.49 |
| F1-24 | 45 | P1 | 34.58 | 1.922 | 0.69 | 0.67 |

## The lowest new orderings as DFT relaxed them

## Every temperature

Canonical Monte Carlo (mchammer), cooling 16 boxes of 12×6×6 cells with 1296 shared sites, for about 366 kept sweeps at each temperature. Energies are from the lowest ordering in DFT, and ± is the standard error over the boxes. Vibrations are left out. The random limit has 0.31 meV per atom (its height over that ordering's fitted energy varies by ± 0.04 over refits), and an entropy of 0.1697 k per atom, from which the rest is integrated. Its error grows on cooling, and can take it below zero
| T (K) | Energy (meV/atom) | Heat capacity (k per shared site) | Entropy (k/atom) | Free energy (meV/atom) |
| --- | --- | --- | --- | --- |
| 40000 | 0.30 ± 0.00 | 0.000 ± 0.000 | 0.1697 | −584.76 |
| 16000 | 0.30 ± 0.00 | 0.000 ± 0.000 | 0.1697 | −233.72 |
| 9000 | 0.30 ± 0.00 | 0.000 ± 0.000 | 0.1697 | −131.34 |
| 6000 | 0.30 ± 0.00 | 0.000 ± 0.000 | 0.1697 | −87.46 |
| 4000 | 0.30 ± 0.00 | 0.000 ± 0.000 | 0.1697 | −58.21 |
| 3000 | 0.30 ± 0.00 | 0.000 ± 0.000 | 0.1697 | −43.58 |
| 2400 | 0.29 ± 0.00 | 0.000 ± 0.000 | 0.1697 | −34.81 |
| 2000 | 0.29 ± 0.00 | 0.000 ± 0.000 | 0.1697 | −28.96 |
| 1700 | 0.29 ± 0.00 | 0.000 ± 0.000 | 0.1697 | −24.57 |
| 1450 | 0.29 ± 0.00 | 0.001 ± 0.000 | 0.1697 | −20.91 |
| 1200 | 0.28 ± 0.00 | 0.001 ± 0.000 | 0.1697 | −17.26 |
| 1050 | 0.28 ± 0.00 | 0.001 ± 0.000 | 0.1696 | −15.07 |
| 900 | 0.28 ± 0.00 | 0.001 ± 0.000 | 0.1696 | −12.87 |
| 780 | 0.28 ± 0.00 | 0.002 ± 0.000 | 0.1695 | −11.12 |
| 680 | 0.27 ± 0.00 | 0.002 ± 0.000 | 0.1695 | −9.66 |
| 600 | 0.27 ± 0.00 | 0.003 ± 0.000 | 0.1694 | −8.49 |
| 520 | 0.26 ± 0.00 | 0.004 ± 0.000 | 0.1693 | −7.32 |
| 450 | 0.26 ± 0.00 | 0.006 ± 0.000 | 0.1692 | −6.30 |
| 390 | 0.25 ± 0.00 | 0.008 ± 0.000 | 0.1690 | −5.43 |
| 340 | 0.24 ± 0.00 | 0.010 ± 0.000 | 0.1687 | −4.70 |
| 300 | 0.24 ± 0.00 | 0.012 ± 0.000 | 0.1685 | −4.12 |
| 260 | 0.23 ± 0.00 | 0.016 ± 0.000 | 0.1681 | −3.54 |
| 225 | 0.21 ± 0.00 | 0.021 ± 0.000 | 0.1675 | −3.03 |
| 195 | 0.20 ± 0.00 | 0.027 ± 0.001 | 0.1669 | −2.60 |
| 170 | 0.19 ± 0.00 | 0.035 ± 0.001 | 0.1660 | −2.24 |
| 145 | 0.17 ± 0.00 | 0.050 ± 0.001 | 0.1647 | −1.89 |
| 125 | 0.15 ± 0.00 | 0.070 ± 0.002 | 0.1629 | −1.60 |
| 105 | 0.12 ± 0.00 | 0.133 ± 0.003 | 0.1597 | −1.33 |
| 90 | 0.06 ± 0.00 | 0.383 ± 0.010 | 0.1528 | −1.12 |
| 75 | −0.07 ± 0.00 | 0.495 ± 0.012 | 0.1342 | −0.94 |
| 62 | −0.18 ± 0.00 | 0.443 ± 0.013 | 0.1162 | −0.80 |
| 50 | −0.26 ± 0.00 | 0.359 ± 0.014 | 0.0984 | −0.68 |
| 40 | −0.32 ± 0.00 | 0.308 ± 0.005 | 0.0831 | −0.61 |

Order of Ti/Sn/Pb in those boxes. α is the Warren–Cowley parameter of a shell, with its number of neighbours: negative where unlike neighbours are commoner than by chance. The strongest wave's share of the occupations' variance, and the correlation beyond a quarter of the box along each axis (a root mean square), are near 0 without long-range order. Both leave out the order that comes from each element's preference for kinds of site, which the next table has, so they are also 0 in a crystal that is fully ordered in that way
| T (K) | α at 5.54 Å (0.667) | α at 5.57 Å (2) | α at 6.15 Å (2.67) | α at 6.19 Å (2.67) | α at 6.75 Å (2.67) | Strongest wave | Far along a | Far along b | Far along c |
| --- | --- | --- | --- | --- | --- | --- | --- | --- | --- |
| 40000 | −0.002 | 0.000 | −0.001 | 0.001 | 0.000 | 0.013 | 0.02 | 0.02 | 0.02 |
| 16000 | 0.001 | −0.001 | −0.002 | −0.001 | 0.001 | 0.013 | 0.02 | 0.02 | 0.02 |
| 9000 | 0.002 | 0.000 | −0.002 | −0.002 | 0.002 | 0.013 | 0.02 | 0.02 | 0.02 |
| 6000 | 0.004 | 0.002 | −0.002 | −0.003 | 0.003 | 0.013 | 0.02 | 0.02 | 0.02 |
| 4000 | 0.009 | 0.001 | −0.002 | −0.003 | 0.005 | 0.013 | 0.02 | 0.02 | 0.02 |
| 3000 | 0.009 | 0.001 | −0.004 | −0.002 | 0.007 | 0.013 | 0.02 | 0.02 | 0.02 |
| 2400 | 0.012 | 0.002 | −0.004 | −0.003 | 0.008 | 0.013 | 0.02 | 0.02 | 0.02 |
| 2000 | 0.015 | 0.001 | −0.005 | −0.004 | 0.011 | 0.013 | 0.02 | 0.02 | 0.02 |
| 1700 | 0.018 | 0.002 | −0.005 | −0.004 | 0.013 | 0.013 | 0.02 | 0.02 | 0.02 |
| 1450 | 0.020 | 0.002 | −0.005 | −0.004 | 0.014 | 0.013 | 0.02 | 0.02 | 0.02 |
| 1200 | 0.024 | 0.004 | −0.006 | −0.006 | 0.017 | 0.013 | 0.02 | 0.02 | 0.02 |
| 1050 | 0.029 | 0.004 | −0.007 | −0.007 | 0.020 | 0.013 | 0.02 | 0.02 | 0.02 |
| 900 | 0.032 | 0.005 | −0.009 | −0.007 | 0.021 | 0.013 | 0.02 | 0.02 | 0.02 |
| 780 | 0.037 | 0.005 | −0.009 | −0.008 | 0.027 | 0.013 | 0.02 | 0.02 | 0.02 |
| 680 | 0.044 | 0.007 | −0.011 | −0.009 | 0.031 | 0.013 | 0.02 | 0.02 | 0.02 |
| 600 | 0.049 | 0.007 | −0.012 | −0.011 | 0.035 | 0.013 | 0.02 | 0.02 | 0.02 |
| 520 | 0.058 | 0.008 | −0.016 | −0.013 | 0.042 | 0.013 | 0.02 | 0.02 | 0.02 |
| 450 | 0.066 | 0.011 | −0.017 | −0.016 | 0.047 | 0.013 | 0.02 | 0.02 | 0.02 |
| 390 | 0.077 | 0.013 | −0.020 | −0.017 | 0.054 | 0.013 | 0.02 | 0.02 | 0.02 |
| 340 | 0.085 | 0.017 | −0.022 | −0.020 | 0.062 | 0.013 | 0.02 | 0.02 | 0.02 |
| 300 | 0.098 | 0.019 | −0.025 | −0.022 | 0.072 | 0.013 | 0.02 | 0.02 | 0.02 |
| 260 | 0.114 | 0.024 | −0.028 | −0.024 | 0.081 | 0.013 | 0.02 | 0.02 | 0.02 |
| 225 | 0.129 | 0.029 | −0.033 | −0.029 | 0.094 | 0.013 | 0.02 | 0.02 | 0.02 |
| 195 | 0.146 | 0.034 | −0.037 | −0.033 | 0.108 | 0.013 | 0.02 | 0.02 | 0.02 |
| 170 | 0.167 | 0.042 | −0.041 | −0.037 | 0.123 | 0.013 | 0.02 | 0.02 | 0.02 |
| 145 | 0.193 | 0.053 | −0.046 | −0.041 | 0.144 | 0.013 | 0.02 | 0.02 | 0.02 |
| 125 | 0.222 | 0.067 | −0.051 | −0.045 | 0.166 | 0.014 | 0.02 | 0.02 | 0.02 |
| 105 | 0.262 | 0.090 | −0.050 | −0.047 | 0.198 | 0.016 | 0.02 | 0.02 | 0.02 |
| 90 | 0.317 | 0.132 | −0.028 | −0.025 | 0.245 | 0.024 | 0.03 | 0.03 | 0.03 |
| 75 | 0.417 | 0.226 | 0.044 | 0.047 | 0.344 | 0.051 | 0.04 | 0.05 | 0.05 |
| 62 | 0.508 | 0.304 | 0.106 | 0.110 | 0.429 | 0.085 | 0.06 | 0.11 | 0.11 |
| 50 | 0.587 | 0.371 | 0.159 | 0.166 | 0.500 | 0.116 | 0.08 | 0.23 | 0.11 |
| 40 | 0.655 | 0.431 | 0.202 | 0.213 | 0.550 | 0.133 | 0.09 | 0.31 | 0.14 |

The three sizes side by side, as 6×4×4 / 6×6×6 / 12×6×6 cells, with about 2667 / 1153 / 366 kept sweeps at each temperature. A larger box whose energy stays above a smaller one's may have fallen out of equilibrium, and its entropy is then too high
| T (K) | Energy (meV/atom) | Heat capacity (k per shared site) | Strongest wave of Ti/Sn/Pb |
| --- | --- | --- | --- |
| 40000 | 0.30 / 0.30 / 0.30 | 0.00 / 0.00 / 0.00 | 0.05 / 0.02 / 0.01 |
| 16000 | 0.30 / 0.30 / 0.30 | 0.00 / 0.00 / 0.00 | 0.05 / 0.02 / 0.01 |
| 9000 | 0.30 / 0.30 / 0.30 | 0.00 / 0.00 / 0.00 | 0.05 / 0.02 / 0.01 |
| 6000 | 0.30 / 0.30 / 0.30 | 0.00 / 0.00 / 0.00 | 0.05 / 0.02 / 0.01 |
| 4000 | 0.30 / 0.30 / 0.30 | 0.00 / 0.00 / 0.00 | 0.05 / 0.02 / 0.01 |
| 3000 | 0.30 / 0.30 / 0.30 | 0.00 / 0.00 / 0.00 | 0.05 / 0.02 / 0.01 |
| 2400 | 0.30 / 0.29 / 0.29 | 0.00 / 0.00 / 0.00 | 0.05 / 0.02 / 0.01 |
| 2000 | 0.29 / 0.29 / 0.29 | 0.00 / 0.00 / 0.00 | 0.05 / 0.02 / 0.01 |
| 1700 | 0.29 / 0.29 / 0.29 | 0.00 / 0.00 / 0.00 | 0.05 / 0.02 / 0.01 |
| 1450 | 0.29 / 0.29 / 0.29 | 0.00 / 0.00 / 0.00 | 0.05 / 0.02 / 0.01 |
| 1200 | 0.29 / 0.29 / 0.28 | 0.00 / 0.00 / 0.00 | 0.05 / 0.02 / 0.01 |
| 1050 | 0.28 / 0.28 / 0.28 | 0.00 / 0.00 / 0.00 | 0.05 / 0.02 / 0.01 |
| 900 | 0.28 / 0.28 / 0.28 | 0.00 / 0.00 / 0.00 | 0.05 / 0.02 / 0.01 |
| 780 | 0.28 / 0.28 / 0.28 | 0.00 / 0.00 / 0.00 | 0.05 / 0.02 / 0.01 |
| 680 | 0.27 / 0.27 / 0.27 | 0.00 / 0.00 / 0.00 | 0.05 / 0.02 / 0.01 |
| 600 | 0.27 / 0.27 / 0.27 | 0.00 / 0.00 / 0.00 | 0.05 / 0.02 / 0.01 |
| 520 | 0.26 / 0.26 / 0.26 | 0.00 / 0.00 / 0.00 | 0.05 / 0.02 / 0.01 |
| 450 | 0.26 / 0.26 / 0.26 | 0.01 / 0.01 / 0.01 | 0.05 / 0.02 / 0.01 |
| 390 | 0.25 / 0.25 / 0.25 | 0.01 / 0.01 / 0.01 | 0.05 / 0.02 / 0.01 |
| 340 | 0.25 / 0.24 / 0.24 | 0.01 / 0.01 / 0.01 | 0.05 / 0.02 / 0.01 |
| 300 | 0.24 / 0.24 / 0.24 | 0.01 / 0.01 / 0.01 | 0.05 / 0.02 / 0.01 |
| 260 | 0.23 / 0.23 / 0.23 | 0.02 / 0.02 / 0.02 | 0.05 / 0.02 / 0.01 |
| 225 | 0.22 / 0.22 / 0.21 | 0.02 / 0.02 / 0.02 | 0.05 / 0.02 / 0.01 |
| 195 | 0.21 / 0.20 / 0.20 | 0.03 / 0.03 / 0.03 | 0.05 / 0.02 / 0.01 |
| 170 | 0.19 / 0.19 / 0.19 | 0.03 / 0.03 / 0.04 | 0.05 / 0.02 / 0.01 |
| 145 | 0.18 / 0.17 / 0.17 | 0.05 / 0.05 / 0.05 | 0.05 / 0.02 / 0.01 |
| 125 | 0.16 / 0.15 / 0.15 | 0.06 / 0.07 / 0.07 | 0.05 / 0.02 / 0.01 |
| 105 | 0.13 / 0.12 / 0.12 | 0.09 / 0.12 / 0.13 | 0.05 / 0.03 / 0.02 |
| 90 | 0.11 / 0.08 / 0.06 | 0.13 / 0.29 / 0.38 | 0.05 / 0.03 / 0.02 |
| 75 | 0.06 / −0.06 / −0.07 | 0.24 / 0.58 / 0.50 | 0.06 / 0.07 / 0.05 |
| 62 | −0.01 / −0.17 / −0.18 | 0.42 / 0.45 / 0.44 | 0.08 / 0.10 / 0.09 |
| 50 | −0.11 / −0.25 / −0.26 | 0.51 / 0.37 / 0.36 | 0.11 / 0.12 / 0.12 |
| 40 | −0.20 / −0.32 / −0.32 | 0.45 / 0.34 / 0.31 | 0.14 / 0.14 / 0.13 |
